# The study of a defect in HSE06 for F1-1: Ba3Sr2PbSe6O18

Its self-consistent runs, the preliminary ones and those for corrections included. Energies and band edges depend on the cutoff and k-points, and different programs and functionals share no zero. A gap that is reported also takes in k-points off these meshes
| Program | Functional | Cutoff (eV) | Cell | Å³/atom | k-points | Energy (eV) | Band edges on its mesh (eV) | Pressure (GPa) | Largest force (eV/Å) |
| --- | --- | --- | --- | --- | --- | --- | --- | --- | --- |
| Our DFT code | r2scan+rvv10 | 500 | Ba6Sr4Pb2Se12O36 | 16.170 | 7 | −160025.18379 | 6.5821 10.7191 | −0.386 | 0.1534 |
| Our DFT code | r2scan+rvv10 | 500 | Ba6Sr4Pb2Se12O36 | 16.125 | 7 | −160025.19059 | 6.6210 10.7698 | 0.000 | 0.0001 |
| Our DFT code | r2scan+rvv10 | 500 | Ba6Sr4Pb2Se12O36 | 16.125 | 26 | −160025.19065 | 6.6228 10.7803 | −0.000 | 0.0002 |
| Our DFT code | r2scan (the frozen core as stored) | 500 | Ba6Sr4Pb2Se12O36 | 16.125 | 7 | −160075.88977 | 6.6359 10.8148 | 1.080 | 0.0778 |
| Our DFT code | r2scan (the frozen core as stored) | 500 | Ba6Sr4Pb2Se12O36 | 16.125 | 26 | −160075.88983 | 6.6377 10.8238 | 1.080 | 0.0778 |
| Our DFT code | r2scan (the frozen core as stored) | 500 | Ba6Sr4Pb2Se12O36 | 16.125 | 26 | −160075.88983 | 6.6377 10.8238 |  |  |
| Our DFT code | hse06 (the frozen core as stored) | 500 | Ba6Sr4Pb2Se12O36 | 16.125 | 4 | −159813.73583 | 6.0857 11.2171 |  |  |
| Our DFT code | r2scan (the frozen core as stored) | 500 | Ba6Sr4Pb2Se12O36 | 16.125 | 14 | −160075.88986 | 6.6377 10.8349 | 1.080 | 0.0778 |
| VASP | r2scan | 420 | Ba6Sr4Pb2Se12O36 | 16.125 | 14 | −832.66418 |  | 0.251 | 0.2574 |
| VASP | r2scan+rvv10 | 420 | Ba6Sr4Pb2Se12O36 | 16.125 | 14 | −821.49163 |  | −0.702 | 0.3339 |
| Our DFT code | r2scan | 500 | Ba6Sr4Pb2Se12O36 | 16.125 | 7 | −160075.85657 | 6.6377 10.8163 | 1.108 | 0.0676 |
| Our DFT code | r2scan | 500 | Ba6Sr4Pb2Se12O36 | 16.125 | 26 | −160075.85663 | 6.6395 10.8255 | 1.108 | 0.0676 |
| Our DFT code | r2scan | 500 | Ba6Sr4Pb2Se12O36 | 16.125 | 7 | −160075.85657 | 6.6377 10.8163 |  |  |

Its other runs
| Program | Run | Functional | Cutoff or basis | Atoms | k-mesh | Charge | Energy (eV) | Levels round the gap (eV) |
| --- | --- | --- | --- | --- | --- | --- | --- | --- |
| VASP | supercell | pbesol | 300 eV | 120 | one point |  | −735.61815 | 1.917 1.965 5.553 5.625 |
| VASP | supercell | pbesol | 300 eV | 119 | one point | -2 | −720.24034 | 1.869 1.941 5.406 5.480 |
| VASP | supercell | pbesol | 300 eV | 119 | one point | -2 | −720.22442 | 1.842 1.938 5.394 5.482 |
| VASP | supercell | pbesol | 300 eV | 119 | one point | -2 | −720.27710 | 1.803 1.857 5.406 5.503 |
| VASP | supercell | pbesol | 300 eV | 119 | one point |  | −723.98188 | 1.801 1.848 1.887 5.364 |
| VASP | supercell | pbesol | 300 eV | 119 | one point |  | −724.24995 | 1.833 1.914 2.517 5.134 |
| VASP | supercell | pbesol | 300 eV | 119 | one point |  | −722.82015 | 1.855 1.889 4.094 4.874 |
| VASP | supercell | pbesol | 300 eV | 119 | one point | +2 | −728.46912 | 1.852 1.898 2.599 2.654 |
| VASP | supercell | pbesol | 300 eV | 119 | one point | +2 | −728.47350 | 1.853 1.899 2.636 2.686 |
| VASP | supercell | pbesol | 300 eV | 119 | one point | +2 | −726.94550 | 1.869 1.901 2.666 4.098 |
| VASP | supercell | pbesol | 300 eV | 119 | one point | +4 | −732.71334 | 1.874 1.946 2.683 2.725 |
| VASP | supercell | pbesol | 300 eV | 119 | one point | +4 | −732.63460 | 1.917 1.943 2.609 2.734 |
| VASP | supercell | pbesol | 300 eV | 119 | one point | +4 | −731.23600 | 1.885 1.967 2.726 2.757 |
| VASP | supercell | pbesol | 300 eV | 119 | one point | -1 | −722.13894 | 1.752 1.796 5.413 5.505; 1.770 1.801 1.858 5.422 |
| VASP | supercell | pbesol | 300 eV | 119 | one point | -1 | −722.15205 | 1.778 1.827 5.386 5.484; 1.795 1.832 1.914 5.399 |
| VASP | supercell | pbesol | 300 eV | 119 | one point | -1 | −722.14304 | 1.755 1.801 5.406 5.506; 1.774 1.805 1.867 5.415 |
| VASP | supercell | pbesol | 300 eV | 119 | one point | +1 | −726.21173 | 1.851 1.925 2.594 5.170; 1.821 1.874 2.117 2.595 |
| VASP | supercell | pbesol | 300 eV | 119 | one point | +1 | −726.28238 | 1.845 1.885 2.613 5.175; 1.813 1.866 2.072 2.613 |
| VASP | supercell | pbesol | 300 eV | 119 | one point | +1 | −726.21081 | 1.850 1.925 2.591 5.166; 1.821 1.872 2.117 2.591 |
| VASP | supercell | pbesol | 300 eV | 119 | one point | +3 | −730.38379 | 1.828 1.863 2.643 2.696; 1.848 1.903 1.938 2.647 |
| VASP | supercell | pbesol | 300 eV | 119 | one point | +3 | −730.45001 | 1.919 1.945 2.642 2.691; 1.845 1.922 2.160 2.643 |
| VASP | supercell | pbesol | 300 eV | 119 | one point | +3 | −730.37866 | 1.839 1.865 2.646 2.696; 1.851 1.908 1.941 2.649 |
| VASP | supercell | r2scan+rvv10 | 420 eV | 120 | one point |  | −1643.03583 | 1.610 1.688 5.840 5.925 |
| VASP | supercell | r2scan+rvv10 | 420 eV | 119 | one point | -2 | −1602.96565 | 1.550 1.644 5.678 5.795 |
| VASP | supercell | r2scan+rvv10 | 420 eV | 119 | one point |  | −1606.35790 | 1.574 1.733 2.405 5.438 |
| VASP | supercell | r2scan+rvv10 | 420 eV | 119 | one point | +2 | −1609.98695 | 1.577 1.675 2.521 2.598 |
| VASP | supercell | r2scan+rvv10 | 420 eV | 119 | one point | +4 | −1613.66543 | 1.621 1.745 2.604 2.646 |
| VASP | supercell | r2scan+rvv10 | 420 eV | 119 | one point | -1 | −1604.58266 | 1.479 1.541 5.672 5.779; 1.520 1.577 1.700 5.685 |
| VASP | supercell | r2scan+rvv10 | 420 eV | 119 | one point | +1 | −1608.12290 | 1.529 1.617 2.562 5.466; 1.545 1.638 1.869 2.562 |
| VASP | supercell | r2scan+rvv10 | 420 eV | 119 | one point | +3 | −1611.67461 | 1.596 1.714 2.598 2.680; 1.575 1.716 1.968 2.599 |
| VASP | supercell distorted for a carrier | pbesol | 300 eV | 119 | one point | -2 | −719.13714 | 2.358 3.163 5.294 5.419 |
| VASP | supercell distorted for a carrier | pbesol | 300 eV | 119 | one point | -2 | −719.33820 | 2.359 2.930 5.310 5.428 |
| VASP | supercell distorted for a carrier | pbesol | 300 eV | 119 | one point | -2 | −719.32095 | 2.345 2.943 5.314 5.430 |
| VASP | supercell distorted for a carrier | pbesol | 300 eV | 119 | one point | -2 | −719.13059 | 2.314 3.178 5.334 5.441 |
| VASP | supercell distorted for a carrier | pbesol | 300 eV | 119 | one point | -2 | −719.44538 | 2.278 2.726 5.291 5.431 |
| VASP | supercell distorted for a carrier | r2scan+rvv10 | 420 eV | 119 | one point | -2 | −1601.87674 | 2.088 2.794 5.573 5.708 |
| VASP | supercell distorted for a carrier | r2scan+rvv10 | 420 eV | 119 | one point | -2 | −1602.01681 | 2.174 2.654 5.581 5.729 |
| VASP | supercell | pbesol | 300 eV | 119 | one point | -2 | −720.28237 | 1.802 1.860 5.407 5.501 |
| VASP | supercell | pbesol | 300 eV | 119 | one point | -2 | −720.27930 | 1.808 1.868 5.405 5.502 |
| VASP | supercell | pbesol | 300 eV | 120 | one point |  | −735.61118 | 1.923 1.966 5.556 5.626 |
| VASP | supercell | hse06 | 420 eV | 119 | one point | +4 | −871.59135 | 1.090 1.180 2.780 2.823 |
| VASP | supercell | hse06 | 420 eV | 120 | one point |  | −876.55067 | 1.077 1.148 6.199 6.295 |
| VASP | supercell | hse06 | 420 eV | 119 | one point | +3 | −869.54632 | 1.059 1.145 2.763 2.863; 1.046 1.146 2.032 2.764 |
| VASP | supercell | hse06 | 420 eV | 119 | one point | +2 | −868.03241 | 1.045 1.100 2.676 2.765 |
| VASP | supercell | hse06 | 420 eV | 119 | one point | +1 | −866.16235 | 1.002 1.080 2.734 5.845; 1.012 1.098 1.845 2.734 |
| VASP | supercell | hse06 | 420 eV | 119 | one point |  | −864.61811 | 1.038 1.155 2.549 5.808 |
| VASP | supercell | hse06 | 420 eV | 119 | one point | -1 | −862.75701 | 0.992 1.057 5.979 6.123; 1.020 1.157 1.490 6.013 |
| VASP | supercell | hse06 | 420 eV | 119 | one point | -2 | −861.48188 | 0.999 1.069 6.040 6.159 |
| VASP | supercell | hse06 | 420 eV | 119 | one point | -1 | −862.29173 | 0.982 1.039 5.436 6.068; 0.981 1.045 1.828 5.549 |
